# The study of self-trapping for S3: Er3Al4O4F13

Its other runs
| Program | Run | Functional | Cutoff or basis | Atoms | k-mesh | Energy (eV) | Levels round the gap (eV) |
| --- | --- | --- | --- | --- | --- | --- | --- |
| VASP | supercell | pbesol | 420 eV | 96 | one point | −660.30125 | 1.825 1.871 7.800 7.952 |
| VASP | supercell | r2scan+rvv10 | 420 eV | 96 | one point | −1132.53229 | 1.486 1.522 8.033 8.116 |
| VASP | supercell distorted for a carrier | pbesol | 420 eV | 96 | one point | −659.03842 | 2.521 3.947 7.719 7.855 |
| VASP | supercell distorted for a carrier | pbesol | 420 eV | 96 | one point | −659.02536 | 2.513 3.961 7.717 7.848 |
| VASP | supercell distorted for a carrier | pbesol | 420 eV | 96 | one point | −659.15077 | 2.882 3.760 7.701 7.846 |
| VASP | supercell distorted for a carrier | pbesol | 420 eV | 96 | one point | −659.03640 | 3.065 4.090 7.700 7.867 |
| VASP | supercell distorted for a carrier | pbesol | 420 eV | 96 | one point | −659.10119 | 2.418 3.877 7.718 7.855 |
| VASP | supercell distorted for a carrier | pbesol | 420 eV | 96 | one point | −658.97434 | 2.976 3.866 7.719 7.853 |
| VASP | supercell distorted for a carrier | pbesol | 420 eV | 96 | one point | −659.12928 | 2.800 3.768 7.703 7.844 |
| VASP | supercell distorted for a carrier | r2scan+rvv10 | 420 eV | 96 | one point | −1131.28276 | 2.841 3.833 7.899 8.034 |
| VASP | supercell distorted for a carrier | r2scan+rvv10 | 420 eV | 96 | one point | −1131.24946 | 2.231 3.682 7.926 8.009 |
| VASP | supercell | pbesol | 420 eV | 96 | one point | −660.29912 | 1.823 1.870 7.801 7.955 |
| VASP | supercell | pbesol | 420 eV | 96 | one point | −660.29888 | 1.823 1.871 7.802 7.955 |
| VASP | supercell distorted for a carrier | pbesol | 420 eV | 96 | one point | −659.66584 | 2.786 2.843 7.726 7.882 |
| VASP | supercell distorted for a carrier | pbesol | 420 eV | 96 | one point | −659.75113 | 2.700 2.760 7.732 7.886 |
| VASP | supercell distorted for a carrier | r2scan+rvv10 | 420 eV | 96 | one point | −1131.89736 | 2.511 2.587 7.931 8.041 |
